# A shear to the peak of the stress for S4: Na8Li7Ga7Cu8Br30

Its self-consistent runs, the preliminary ones and those for corrections included. Energies and band edges depend on the program, functional, cutoff and k-points. A gap that is reported also takes in k-points off these meshes. This build of our DFT code has its own zero of energy, so its totals and levels can't be compared with an earlier build's, and its gaps can differ too
| Program | Functional | Cutoff (eV) | Cell | Å³/atom | k-points | Energy (eV) | Band edges on its mesh (eV) | Pressure (GPa) | Largest force (eV/Å) |
| --- | --- | --- | --- | --- | --- | --- | --- | --- | --- |
| Our DFT code | r2scan+rvv10 | 500 | Na8Li7Cu8Ga7Br30 | 24.239 | 6 | −1564.99371 | −5.7634 −4.0563 | 0.000 | 0.0028 |
| Our DFT code | r2scan+rvv10 | 500 | Na8Li7Cu8Ga7Br30 | 24.239 | 19 | −1564.99448 | −5.7612 −4.0563 | −0.000 | 0.0027 |
| Our DFT code | r2scan+rvv10 | 500 | Na8Li7Cu8Ga7Br30 | 24.239 | 7 | −1564.98657 | −5.7574 −4.0569 | −0.008 | 0.0010 |
| Our DFT code | r2scan+rvv10 | 500 | Na8Li7Cu8Ga7Br30 | 24.482 | 7 | −1564.97104 | −5.7640 −4.0645 | −0.214 | 0.0006 |
| Our DFT code | r2scan+rvv10 | 500 | Na8Li7Cu8Ga7Br30 | 24.482 | 7 | −1564.97074 | −5.7654 −4.0329 | −0.212 | 0.0006 |
| Our DFT code | r2scan+rvv10 | 500 | Na8Li7Cu8Ga7Br30 | 24.482 | 7 | −1564.96950 | −5.7523 −4.0781 | −0.224 | 0.0025 |
| Our DFT code | r2scan+rvv10 | 500 | Na8Li7Cu8Ga7Br30 | 24.239 | 7 | −1564.98286 | −5.7482 −4.0530 | −0.006 | 0.0007 |
| Our DFT code | r2scan+rvv10 | 500 | Na8Li7Cu8Ga7Br30 | 24.239 | 7 | −1564.98118 | −5.7546 −4.0473 | −0.001 | 0.0011 |
| Our DFT code | r2scan+rvv10 | 500 | Na8Li7Cu8Ga7Br30 | 24.230 | 7 | −1564.98663 | −5.7574 −4.0581 | 0.000 | 0.0005 |
| Our DFT code | r2scan+rvv10 | 500 | Na8Li7Cu8Ga7Br30 | 24.202 | 7 | −1564.87892 | −5.7588 −4.0784 | 0.028 | 0.0008 |
| Our DFT code | r2scan+rvv10 | 500 | Na8Li7Cu8Ga7Br30 | 24.231 | 7 | −1564.87998 | −5.7606 −4.0814 | 0.000 | 0.0016 |
| Our DFT code | r2scan+rvv10 | 500 | Na8Li7Cu8Ga7Br30 | 24.232 | 7 | −1564.88004 | −5.7621 −4.0817 | −0.001 | 0.0006 |
| Our DFT code | r2scan+rvv10 | 500 | Na8Li7Cu8Ga7Br30 | 24.236 | 7 | −1564.54475 | −5.7756 −4.0720 | 0.040 | 0.0006 |
| Our DFT code | r2scan+rvv10 | 500 | Na8Li7Cu8Ga7Br30 | 24.288 | 7 | −1564.54911 | −5.7763 −4.0665 | −0.003 | 0.0022 |
| Our DFT code | r2scan+rvv10 | 500 | Na8Li7Cu8Ga7Br30 | 24.285 | 7 | −1564.54873 | −5.7751 −4.0629 | 0.001 | 0.0009 |
| Our DFT code | r2scan+rvv10 | 500 | Na8Li7Cu8Ga7Br30 | 24.337 | 7 | −1564.02524 | −5.7726 −4.1030 | 0.077 | 0.0010 |
| Our DFT code | r2scan+rvv10 | 500 | Na8Li7Cu8Ga7Br30 | 24.406 | 7 | −1564.04933 | −5.7650 −4.1412 | 0.007 | 0.0019 |
| Our DFT code | r2scan+rvv10 | 500 | Na8Li7Cu8Ga7Br30 | 24.423 | 7 | −1564.04580 | −5.7626 −4.1327 | −0.003 | 0.0011 |
| Our DFT code | r2scan+rvv10 | 500 | Na8Li7Cu8Ga7Br30 | 24.560 | 7 | −1563.42721 | −5.7221 −4.1315 | 0.115 | 0.0010 |
| Our DFT code | r2scan+rvv10 | 500 | Na8Li7Cu8Ga7Br30 | 24.691 | 7 | −1563.46090 | −5.7371 −4.1109 | 0.031 | 0.0004 |
| Our DFT code | r2scan+rvv10 | 500 | Na8Li7Cu8Ga7Br30 | 24.726 | 7 | −1563.46519 | −5.7408 −4.1022 | 0.015 | 0.0008 |
| Our DFT code | r2scan+rvv10 | 500 | Na8Li7Cu8Ga7Br30 | 24.749 | 7 | −1563.46645 | −5.7426 −4.0965 | 0.005 | 0.0012 |
| Our DFT code | r2scan+rvv10 | 500 | Na8Li7Cu8Ga7Br30 | 25.077 | 7 | −1563.35681 | −5.7049 −4.3587 | 0.155 | 0.0010 |
| Our DFT code | r2scan+rvv10 | 500 | Na8Li7Cu8Ga7Br30 | 25.503 | 7 | −1563.40750 | −5.7105 −4.3579 | −0.165 | 0.0014 |
| Our DFT code | r2scan+rvv10 | 500 | Na8Li7Cu8Ga7Br30 | 25.276 | 7 | −1563.41583 | −5.7231 −4.3661 | −0.009 | 0.0008 |
| Our DFT code | r2scan+rvv10 | 500 | Na8Li7Cu8Ga7Br30 | 25.260 | 7 | −1563.41690 | −5.7249 −4.3674 | 0.001 | 0.0015 |
| Our DFT code | r2scan+rvv10 | 500 | Na8Li7Cu8Ga7Br30 | 24.585 | 7 | −1563.76263 | −5.7509 −4.1049 | −0.005 | 0.0013 |
| Our DFT code | r2scan+rvv10 | 500 | Na8Li7Cu8Ga7Br30 | 24.581 | 7 | −1563.76068 | −5.7493 −4.1042 | −0.002 | 0.0007 |
| Our DFT code | r2scan+rvv10 | 500 | Na8Li7Cu8Ga7Br30 | 24.913 | 7 | −1563.17310 | −5.7354 −4.1110 | 0.052 | 0.0012 |
| Our DFT code | r2scan+rvv10 | 500 | Na8Li7Cu8Ga7Br30 | 25.035 | 7 | −1563.18620 | −5.7476 −4.0733 | 0.012 | 0.0016 |
| Our DFT code | r2scan+rvv10 | 500 | Na8Li7Cu8Ga7Br30 | 25.091 | 7 | −1563.18987 | −5.7549 −4.0538 | −0.002 | 0.0015 |
| Our DFT code | r2scan+rvv10 | 500 | Na8Li7Cu8Ga7Br30 | 25.095 | 7 | −1563.18890 | −5.7558 −4.0522 | −0.002 | 0.0011 |
| Our DFT code | r2scan+rvv10 | 500 | Na8Li7Cu8Ga7Br30 | 24.922 | 7 | −1563.32565 | −5.7491 −4.0651 | 0.016 | 0.0010 |
| Our DFT code | r2scan+rvv10 | 500 | Na8Li7Cu8Ga7Br30 | 24.959 | 7 | −1563.32783 | −5.7540 −4.0510 | 0.008 | 0.0010 |
| Our DFT code | r2scan+rvv10 | 500 | Na8Li7Cu8Ga7Br30 | 25.020 | 7 | −1563.32941 | −5.7614 −4.0321 | −0.006 | 0.0011 |
| Our DFT code | r2scan+rvv10 | 500 | Na8Li7Cu8Ga7Br30 | 25.005 | 7 | −1563.32839 | −5.7598 −4.0343 | 0.001 | 0.0016 |
